# A pull to the peak of the stress for F1-1: Si3SnGeO9

Its self-consistent runs, the preliminary ones and those for corrections included. Energies and band edges depend on the cutoff and k-points, and different programs and functionals share no zero. A gap that is reported also takes in k-points off these meshes
| Program | Functional | Cutoff (eV) | Cell | Å³/atom | k-points | Energy (eV) | Band edges on its mesh (eV) | Pressure (GPa) | Largest force (eV/Å) |
| --- | --- | --- | --- | --- | --- | --- | --- | --- | --- |
| Our DFT code | r2scan+rvv10 | 500 | Sn4Ge4Si12O36 | 14.158 | 8 | −69521.22304 | 4.2918 7.5462 | 0.013 | 0.0098 |
| Our DFT code | r2scan+rvv10 | 500 | Sn4Ge4Si12O36 | 14.158 | 29 | −69521.22292 | 4.2901 7.5462 | 0.013 | 0.0099 |
| Our DFT code | r2scan+rvv10 | 500 | Sn4Ge4Si12O36 | 14.220 | 13 | −69521.20493 | 4.2460 7.4897 | −0.223 | 0.0018 |
| Our DFT code | r2scan+rvv10 | 500 | Sn4Ge4Si12O36 | 14.362 | 13 | −69521.18791 | 4.1521 7.3641 | −0.520 | 0.0013 |
| Our DFT code | r2scan+rvv10 | 500 | Sn4Ge4Si12O36 | 14.362 | 13 | −69521.19820 | 4.1288 7.3816 | −0.400 | 0.0016 |
| Our DFT code | r2scan+rvv10 | 500 | Sn4Ge4Si12O36 | 14.219 | 13 | −69521.19728 | 4.2450 7.4907 | −0.198 | 0.0022 |
| Our DFT code | r2scan+rvv10 | 500 | Sn4Ge4Si12O36 | 14.219 | 13 | −69521.19442 | 4.2566 7.4847 | −0.293 | 0.0018 |
| Our DFT code | r2scan+rvv10 | 500 | Sn4Ge4Si12O36 | 14.219 | 13 | −69521.18608 | 4.2121 7.4787 | −0.263 | 0.0015 |
| Our DFT code | r2scan+rvv10 | 500 | Sn4Ge4Si12O36 | 14.248 | 13 | −69521.20586 | 4.2260 7.4706 | −0.243 | 0.0007 |
| Our DFT code | r2scan+rvv10 | 500 | Sn4Ge4Si12O36 | 14.246 | 13 | −69521.20586 | 4.2273 7.4721 | −0.237 | 0.0024 |
| Our DFT code | r2scan+rvv10 | 500 | Sn4Ge4Si12O36 | 14.247 | 13 | −69521.20587 | 4.2267 7.4710 | −0.242 | 0.0008 |
| Our DFT code | r2scan+rvv10 | 500 | Sn4Ge4Si12O36 | 14.507 | 13 | −69520.93139 | 4.0735 7.2326 | −1.017 | 0.0023 |
| Our DFT code | r2scan+rvv10 | 500 | Sn4Ge4Si12O36 | 14.503 | 13 | −69520.93178 | 4.0763 7.2364 | −1.007 | 0.0011 |
| Our DFT code | r2scan+rvv10 | 500 | Sn4Ge4Si12O36 | 14.830 | 13 | −69520.02296 | 3.8909 6.9097 | −2.130 | 0.0038 |
| Our DFT code | r2scan+rvv10 | 500 | Sn4Ge4Si12O36 | 14.832 | 13 | −69520.02458 | 3.8950 6.9086 | −2.116 | 0.0057 |
| Our DFT code | r2scan+rvv10 | 500 | Sn4Ge4Si12O36 | 14.852 | 13 | −69520.02573 | 3.8836 6.8976 | −2.129 | 0.0086 |
| Our DFT code | r2scan+rvv10 | 500 | Sn4Ge4Si12O36 | 15.184 | 13 | −69518.40925 | 3.6757 6.5560 | −3.566 | 0.0083 |
| Our DFT code | r2scan+rvv10 | 500 | Sn4Ge4Si12O36 | 15.174 | 13 | −69518.41046 | 3.6733 6.5656 | −3.535 | 0.0050 |
| Our DFT code | r2scan+rvv10 | 500 | Sn4Ge4Si12O36 | 15.477 | 13 | −69515.99008 | 3.4659 6.2115 | −5.142 | 0.0044 |
| Our DFT code | r2scan+rvv10 | 500 | Sn4Ge4Si12O36 | 15.437 | 13 | −69515.99069 | 3.4848 6.2374 | −5.070 | 0.0089 |
| Our DFT code | r2scan+rvv10 | 500 | Sn4Ge4Si12O36 | 15.679 | 13 | −69512.76051 | 3.3159 5.8723 | −6.653 | 0.0061 |
| Our DFT code | r2scan+rvv10 | 500 | Sn4Ge4Si12O36 | 15.899 | 13 | −69508.76139 | 3.1786 5.4625 | −8.222 | 0.0085 |
| Our DFT code | r2scan+rvv10 | 500 | Sn4Ge4Si12O36 | 15.832 | 13 | −69508.75997 | 3.2227 5.5042 | −8.166 | 0.0096 |
| Our DFT code | r2scan+rvv10 | 500 | Sn4Ge4Si12O36 | 15.961 | 13 | −69504.07518 | 3.1518 5.1160 | −9.610 | 0.0060 |
| Our DFT code | r2scan+rvv10 | 500 | Sn4Ge4Si12O36 | 15.885 | 13 | −69504.08084 | 3.2053 5.1629 | −9.567 | 0.0044 |
| Our DFT code | r2scan+rvv10 | 500 | Sn4Ge4Si12O36 | 15.823 | 13 | −69504.08282 | 3.2486 5.1990 | −9.559 | 0.0062 |
| Our DFT code | r2scan+rvv10 | 500 | Sn4Ge4Si12O36 | 15.787 | 13 | −69514.46795 | 3.3722 5.5107 | −0.976 | 0.0059 |
| Our DFT code | r2scan+rvv10 | 500 | Sn4Ge4Si12O36 | 15.457 | 13 | −69514.86839 | 3.7865 5.7620 | −1.172 | 0.0062 |
| Our DFT code | r2scan+rvv10 | 500 | Sn4Ge4Si12O36 | 15.111 | 13 | −69515.20680 | 4.1056 6.0135 | −0.762 | 0.0096 |
| Our DFT code | r2scan+rvv10 | 500 | Sn4Ge4Si12O36 | 15.061 | 13 | −69515.76440 | 4.0223 6.2404 | −0.696 | 0.0045 |
| Our DFT code | r2scan+rvv10 | 500 | Sn4Ge4Si12O36 | 15.036 | 13 | −69515.99887 | 3.9544 6.2918 | −0.885 | 0.0089 |
| Our DFT code | r2scan+rvv10 | 500 | Sn4Ge4Si12O36 | 14.865 | 13 | −69516.11164 | 4.0715 6.4312 | −0.361 | 0.0074 |
| Our DFT code | r2scan+rvv10 | 500 | Sn4Ge4Si12O36 | 14.970 | 13 | −69516.37524 | 3.8670 6.3467 | −0.824 | 0.0049 |
| Our DFT code | r2scan+rvv10 | 500 | Sn4Ge4Si12O36 | 15.086 | 13 | −69516.39283 | 3.8098 6.2700 | −1.015 | 0.0089 |
| Our DFT code | r2scan+rvv10 | 500 | Sn4Ge4Si12O36 | 15.085 | 13 | −69516.39400 | 3.8062 6.2677 | −1.041 | 0.0041 |
| Our DFT code | r2scan+rvv10 | 500 | Sn4Ge4Si12O36 | 15.831 | 13 | −69506.49752 | 3.2290 5.3490 | −8.889 | 0.0034 |
| Our DFT code | r2scan+rvv10 | 500 | Sn4Ge4Si12O36 | 15.809 | 13 | −69511.17595 | 3.3679 4.9164 | −4.755 | 0.0062 |
| Our DFT code | r2scan+rvv10 | 500 | Sn4Ge4Si12O36 | 16.205 | 13 | −69514.65540 | 3.2211 4.6788 | −2.151 | 0.0085 |
| Our DFT code | r2scan+rvv10 | 500 | Sn4Ge4Si12O36 | 16.330 | 13 | −69515.65977 | 3.0745 4.6399 | −2.408 | 0.0105 |
| Our DFT code | r2scan+rvv10 | 500 | Sn4Ge4Si12O36 | 16.161 | 13 | −69516.16713 | 3.1666 4.7413 | −1.814 | 0.0063 |
| Our DFT code | r2scan+rvv10 | 500 | Sn4Ge4Si12O36 | 16.474 | 13 | −69516.44244 | 2.9493 4.5902 | −2.359 | 0.0064 |
| Our DFT code | r2scan+rvv10 | 500 | Sn4Ge4Si12O36 | 16.307 | 13 | −69517.45106 | 3.2948 5.8968 | 0.342 | 0.0068 |
| Our DFT code | r2scan+rvv10 | 500 | Sn4Ge4Si12O36 | 16.173 | 13 | −69518.01885 | 3.3464 6.0388 | 0.652 | 0.0043 |
| Our DFT code | r2scan+rvv10 | 500 | Sn4Ge4Si12O36 | 16.129 | 13 | −69518.56763 | 3.2923 6.1338 | 0.488 | 0.0071 |
| Our DFT code | r2scan+rvv10 | 500 | Sn4Ge4Si12O36 | 15.898 | 13 | −69519.09813 | 3.3250 6.3379 | 0.438 | 0.0099 |
| Our DFT code | r2scan+rvv10 | 500 | Sn4Ge4Si12O36 | 15.703 | 13 | −69519.31956 | 3.3299 6.4786 | 0.387 | 0.0029 |
| Our DFT code | r2scan+rvv10 | 500 | Sn4Ge4Si12O36 | 15.518 | 13 | −69519.42364 | 3.3063 6.6041 | 0.299 | 0.0036 |
| Our DFT code | r2scan+rvv10 | 500 | Sn4Ge4Si12O36 | 15.400 | 13 | −69519.48924 | 3.2953 6.6837 | 0.102 | 0.0029 |
| Our DFT code | r2scan+rvv10 | 500 | Sn4Ge4Si12O36 | 15.139 | 13 | −69519.58726 | 3.4209 6.8647 | −0.292 | 0.0087 |
| Our DFT code | r2scan+rvv10 | 500 | Sn4Ge4Si12O36 | 15.828 | 13 | −69505.30719 | 3.2366 5.2714 | −9.248 | 0.0041 |
| Our DFT code | r2scan+rvv10 | 500 | Sn4Ge4Si12O36 | 15.817 | 13 | −69502.83464 | 3.2696 5.1452 | −9.776 | 0.0077 |
| Our DFT code | r2scan+rvv10 | 500 | Sn4Ge4Si12O36 | 15.737 | 13 | −69502.83472 | 3.3280 5.1926 | −9.729 | 0.0106 |
